# HSE06 under pressure for F1-SQS: Ba3Sr2PbSe6O18

Its self-consistent runs, the preliminary ones and those for corrections included. Energies and band edges depend on the cutoff and k-points, and different programs and functionals share no zero. A gap that is reported also takes in k-points off these meshes
| Program | Functional | Cutoff (eV) | Cell | Å³/atom | k-points | Energy (eV) | Band edges on its mesh (eV) | Pressure (GPa) | Largest force (eV/Å) |
| --- | --- | --- | --- | --- | --- | --- | --- | --- | --- |
| Our DFT code | r2scan+rvv10 | 500 | Ba6Sr4Pb2Se12O36 | 16.203 | 26 | −160025.03982 | 6.5512 10.7291 | −0.153 | 0.0020 |
| Our DFT code | r2scan+rvv10 | 500 | Ba6Sr4Pb2Se12O36 | 16.366 | 26 | −160025.00993 | 6.4329 10.6332 | −0.651 | 0.0017 |
| Our DFT code | r2scan+rvv10 | 500 | Ba6Sr4Pb2Se12O36 | 16.366 | 26 | −160024.99974 | 6.4203 10.6241 | −0.715 | 0.0014 |
| Our DFT code | r2scan+rvv10 | 500 | Ba6Sr4Pb2Se12O36 | 16.366 | 26 | −160024.99942 | 6.4295 10.6308 | −0.732 | 0.0016 |
| Our DFT code | r2scan+rvv10 | 500 | Ba6Sr4Pb2Se12O36 | 16.203 | 26 | −160025.02326 | 6.5593 10.7308 | −0.037 | 0.0014 |
| Our DFT code | r2scan+rvv10 | 500 | Ba6Sr4Pb2Se12O36 | 16.203 | 26 | −160025.01438 | 6.5480 10.7229 | −0.081 | 0.0007 |
| Our DFT code | r2scan+rvv10 | 500 | Ba6Sr4Pb2Se12O36 | 16.203 | 26 | −160025.02294 | 6.5459 10.7261 | −0.080 | 0.0015 |
| Our DFT code | r2scan+rvv10 | 500 | Ba6Sr4Pb2Se12O36 | 15.882 | 26 | −160024.99290 | 6.8037 10.9338 | 0.968 | 0.0012 |
| Our DFT code | r2scan+rvv10 | 500 | Ba6Sr4Pb2Se12O36 | 16.530 | 26 | −160024.95840 | 6.3081 10.5299 | −1.142 | 0.0016 |
| Our DFT code | hse06 | 500 | Ba6Sr4Pb2Se12O36 | 16.203 | 4 | −159813.63006 | 6.0130 11.1259 |  |  |
| Our DFT code | r2scan+rvv10 | 500 | Ba6Sr4Pb2Se12O36 | 15.882 | 7 | −160024.99283 | 6.8020 10.9317 |  |  |
| Our DFT code | r2scan+rvv10 | 500 | Ba6Sr4Pb2Se12O36 | 16.203 | 7 | −160025.03976 | 6.5481 10.7240 |  |  |
| Our DFT code | r2scan+rvv10 | 500 | Ba6Sr4Pb2Se12O36 | 16.530 | 7 | −160024.95821 | 6.3041 10.5212 |  |  |
| Our DFT code | hse06 | 500 | Ba6Sr4Pb2Se12O36 | 15.882 | 4 | −159813.40964 | 6.2763 11.3603 |  |  |
| Our DFT code | hse06 | 500 | Ba6Sr4Pb2Se12O36 | 16.203 | 4 | −159813.67776 | 6.0180 11.1519 |  |  |
| Our DFT code | hse06 | 500 | Ba6Sr4Pb2Se12O36 | 16.530 | 4 | −159813.82524 | 5.7699 10.9421 |  |  |
